# Carrier masses: Cr2SnCl10, polymorph S3

The nominal charges in Cr2SnCl10 are Cr +3, Sn +4 and Cl -1.

Band edges (VASP, r²SCAN+U without spin–orbit coupling; interpolated by BoltzTraP2)
| State | Share that it stands for at 300 K | k-points | Valence top (eV) | Conduction bottom (eV) | Gap (eV) | Fit's miss at held-out points (meV) |
| --- | --- | --- | --- | --- | --- | --- |
| S3 | 1.00 | 52 | −0.312 | 2.992 | 3.304 | 2.2 |

Spins
U − J is 2.3 eV on Cr d, as fixed by matching HSE06's moment in this compound. The moments were started parallel, as in the lowest of the calculated orders, and the cell ended with 24.0 μB. That state is kept at every temperature. That parts the two spins' edges by 280 meV for holes and 377 meV for electrons. Once heat disorders the moments both spins would count alike, which can double a band's effective density of states and add up to (k/e) ln 2 to the size of its Seebeck coefficient.

Effective masses at 300 K and a net doping of 10¹⁷ per cm³, in mₑ (BoltzTraP2; the conductivity mass is the harmonic mean of three perpendicular axes; k and [u v w], a lattice direction within 8°, refer to the cell that was run, which may be oblique and unlike the conventional one, and directions in round brackets are Cartesian in its frame; ± is the largest change with a tenth of the k-points left out)
| State | Carriers | Edge at k | Valleys there, with spin | Band's width (eV) | Conductivity mass | Lightest | Heaviest | Density-of-states mass |
| --- | --- | --- | --- | --- | --- | --- | --- | --- |
| S3 | holes | (0.5, 0, 0) | 1 | 0.04 | over 30 | over 30 along [0 1 0] | over 30 along (0.00, 0.00, 1.00) | flat |
| S3 | electrons | (0, 0.222, −0.278) | 2 | 0.05 | 18.1 ± 1.8 | 11 along [0 1 0] | over 30 along (0.00, 0.01, 1.00) | 9.5 |

The undoped crystal, with the gap for atoms at rest as these bands have it
| State | T (K) | Gap (eV) | N_c (per cm³) | N_v (per cm³) | Carriers of each kind (per cm³) |
| --- | --- | --- | --- | --- | --- |
| S3 | 300 | 3.30 | 7.4×10²⁰ | 1.0×10²¹ | 1.5×10⁻⁷ |
| S3 | 600 | 3.30 | 1.9×10²¹ | 1.7×10²¹ | 2.4×10⁷ |
| S3 | 900 | 3.30 | 3.0×10²¹ | 2.4×10²¹ | 1.5×10¹² |

No mobility from the Boltzmann equation
For holes and electrons: Moments that heat has disordered would scatter the carriers and change their bands, which this calculation leaves out.

Wall time and hardware
VASP, r²SCAN+U, the density and the bands at 52 k-points, with their fit; 52 atoms; 8101 s on 60 CPUs (AMD EPYC)
BoltzTraP2, four fits of the bands with their transport sums; 52 atoms; 29 s on 4 CPUs (AMD EPYC)
BoltzTraP2, one fit with the sums for the Hall factor; 52 atoms; 48 s on 16 CPUs (AMD EPYC)
